# Charges and bonding: Hf8GaMo4, polymorph F2

Calculated with VASP (r²SCAN+rVV10 and r²SCAN).

Hf8GaMo4 is treated as an alloy, with no charges.

Charges and bonding of Hf8GaMo4 in polymorph F2
Structure: F2-1 (C2/m), 26 atoms, standing for 100% of the weight at 300 K
That share includes any other orderings that were assigned to it
Method: Bader basins of the density in r²SCAN with rVV10, by critic2

Bader charges (e) and basin volumes (Å³), as each element's mean (± is the change with lighter settings, and at least 0.01)
Hf: +0.70 ± 0.01, volume 17.4, sites from +0.33 to +0.96
Ga: -1.16 ± 0.01, volume 21.2
Mo: -1.12 ± 0.01, volume 21.7, sites from -1.43 to -0.96

Hirshfeld charges (e), as each element's mean
Hf -0.04, Ga -0.01, Mo +0.07

Least density on the line between neighbours (e/Å³), as a mean, with their mean distance and the ELF there
Mo–Mo: 0.44 at 2.64 Å, ELF 0.32
Hf–Mo: 0.27 at 2.95 Å, ELF 0.27
Hf–Ga: 0.21 at 2.90 Å, ELF 0.23
Ga–Mo: 0.21 at 3.13 Å, ELF 0.31
Hf–Hf: 0.19 at 3.19 Å, ELF 0.28

Range of the smooth density's electrostatic energy at the nuclei, among each element's sites (eV; not core levels: no exchange, correlation or one-centre terms)
Hf 0.52, Ga 0.00, Mo 0.56

Wall time and hardware
Rough PBE steps, only to start the orbitals (for the charges; the 2 starts that it took to settle the electrons), in VASP at 600 eV, 26 atoms of F2-1 (C2/m), 42 k-points, 190 bands: 2519 s on 16 CPU cores (AMD EPYC)
r²SCAN+rVV10, self-consistent (for the charges; the 2 passes that it took to settle the electrons), in VASP at 600 eV, 26 atoms of F2-1 (C2/m), 42 k-points, 190 bands: 9835 s on 16 CPU cores (AMD EPYC)
r²SCAN+rVV10, ELF of converged orbitals (for the charges), in VASP at 600 eV, 26 atoms of F2-1 (C2/m), 42 k-points, 192 bands: 22 s on 16 CPU cores (AMD EPYC)
Rough PBE steps, only to start the orbitals (for the charges' error bars; the 2 starts that it took to settle the electrons), in VASP at 500 eV, 26 atoms of F2-1 (C2/m), 22 k-points, 189 bands: 1127 s on 16 CPU cores (AMD EPYC)
r²SCAN, self-consistent (for the charges' error bars; the 3 passes that it took to settle the electrons), in VASP at 500 eV, 26 atoms of F2-1 (C2/m), 22 k-points, 189 bands: 4026 s on 16 CPU cores (AMD EPYC)
Rough PBE steps, only to start the orbitals (for the charges' error bars), in VASP at 500 eV, 26 atoms of F2-1 (C2/m), 22 k-points, 190 bands: 987 s on 16 CPU cores (AMD EPYC)
r²SCAN, self-consistent (for the charges' error bars), in VASP at 500 eV, 26 atoms of F2-1 (C2/m), 22 k-points, 190 bands: 785 s on 16 CPU cores (AMD EPYC)
Bader basins in critic2, 26 atoms of F2-1 (C2/m), grid 60×150×300: 9.6 s with 16 CPU threads (AMD EPYC)
Hirshfeld charges in critic2, 26 atoms of F2-1 (C2/m), grid 60×150×300: 30.2 s with 16 CPU threads (AMD EPYC)
